# Thermoelectric transport: Ba5Mg4Br18, polymorph S5

The nominal charges in Ba5Mg4Br18 are Ba +2, Mg +2 and Br -1.

Seebeck coefficient from the bands alone at 300 K, by net doping, for S5 with a gap of 6.63 eV, in μV/K (VASP, r²SCAN without spin–orbit coupling; BoltzTraP2; ± is the largest change with a tenth of the k-points left out)
| State | Carriers | 10¹⁸ per cm³ | 10¹⁹ | 10²⁰ | 10¹⁹, with the rate following the density of states |
| --- | --- | --- | --- | --- | --- |
| S5 | holes | +575 | +377 ± 1 | +179 | +356 |
| S5 | electrons | −403 | −207 ± 1 | −51 | −181 |

No power factor or zT
Neither is given for holes and electrons, since their scattering wasn't calculated.
